# The study of a defect in HSE06 for S24: Zn4HI7

Its self-consistent runs, the preliminary ones and those for corrections included. Energies and band edges depend on the cutoff and k-points, and different programs and functionals share no zero. A gap that is reported also takes in k-points off these meshes
| Program | Functional | Cutoff (eV) | Cell | Å³/atom | k-points | Energy (eV) | Band edges on its mesh (eV) | Pressure (GPa) | Largest force (eV/Å) |
| --- | --- | --- | --- | --- | --- | --- | --- | --- | --- |
| Our DFT code | r2scan+rvv10 | 500 | Zn8H2I14 | 35.831 | 7 | −132004.96786 | 3.2025 6.6894 | −0.130 | 0.0225 |
| Our DFT code | r2scan+rvv10 | 500 | Zn8H2I14 | 35.595 | 7 | −132004.97118 | 3.2829 6.7879 | 0.000 | 0.0004 |
| Our DFT code | r2scan+rvv10 | 500 | Zn8H2I14 | 35.595 | 18 | −132004.97297 | 3.2828 6.7879 | −0.001 | 0.0009 |
| Our DFT code | r2scan (the frozen core as stored) | 500 | Zn8H2I14 | 35.595 | 7 | −132044.06330 | 3.2932 6.8318 | 0.636 | 0.0137 |
| Our DFT code | r2scan (the frozen core as stored) | 500 | Zn8H2I14 | 35.595 | 18 | −132044.06499 | 3.2931 6.8318 | 0.635 | 0.0137 |
| Our DFT code | r2scan (the frozen core as stored) | 500 | Zn8H2I14 | 35.595 | 18 | −132044.06499 | 3.2931 6.8318 |  |  |
| Our DFT code | hse06 (the frozen core as stored) | 500 | Zn8H2I14 | 35.595 | 3 | −131843.71431 | 2.9218 7.0415 |  |  |
| Our DFT code | r2scan (the frozen core as stored) | 500 | Zn8H2I14 | 35.595 | 12 | −132044.06488 | 3.2931 6.8318 | 0.635 | 0.0137 |
| VASP | r2scan | 330 | Zn8H2I14 | 35.595 | 12 | −436.26134 |  | 0.542 | 0.0225 |
| VASP | r2scan+rvv10 | 330 | Zn8H2I14 | 35.595 | 12 | −429.59310 |  | −0.000 | 0.0285 |
| Our DFT code | r2scan | 500 | Zn8H2I14 | 35.595 | 7 | −132044.07862 | 3.2940 6.8339 | 0.637 | 0.0135 |
| Our DFT code | r2scan | 500 | Zn8H2I14 | 35.595 | 18 | −132044.08031 | 3.2939 6.8338 | 0.636 | 0.0137 |
| Our DFT code | r2scan | 500 | Zn8H2I14 | 35.595 | 7 | −132044.07862 | 3.2940 6.8339 |  |  |
| Our DFT code | r2scan | 500 | Zn8H2I14 | 35.595 | 10 | −132044.07862 | 3.2940 6.8338 |  |  |

Its other runs
| Program | Run | Functional | Cutoff or basis | Atoms | k-mesh | Charge | Energy (eV) | Levels round the gap (eV) |
| --- | --- | --- | --- | --- | --- | --- | --- | --- |
| VASP | supercell | pbesol | 300 eV | 48 | one point |  | −109.85828 | 0.544 0.693 3.921 3.992 |
| VASP | supercell | pbesol | 300 eV | 47 | one point | +1 | −107.97578 | 0.598 0.710 3.567 3.876 |
| VASP | supercell | pbesol | 300 eV | 47 | one point | -1 | −103.79372 | 0.753 1.666 3.812 3.977 |
| VASP | supercell | pbesol | 300 eV | 47 | one point | -1 | −103.79334 | 0.753 1.663 3.814 3.977 |
| VASP | supercell | pbesol | 300 eV | 47 | one point | -1 | −103.79374 | 0.754 1.675 3.815 3.976 |
| VASP | supercell | pbesol | 300 eV | 47 | one point | -1 | −102.46797 | 0.804 2.071 3.695 3.870 |
| VASP | supercell | pbesol | 300 eV | 47 | one point |  | −104.80340 | 0.650 2.873 3.861 3.934; 0.610 0.659 3.234 3.894 |
| VASP | supercell | pbesol | 300 eV | 47 | one point |  | −105.55047 | 0.660 1.442 3.931 4.001; 0.543 0.667 1.972 3.935 |
| VASP | supercell | pbesol | 300 eV | 47 | one point |  | −104.76396 | 0.676 2.908 3.705 3.918; 0.563 0.690 3.291 3.756 |
| VASP | supercell | r2scan+rvv10 | 330 eV | 48 | one point |  | −859.12525 | 0.333 0.482 4.203 4.279 |
| VASP | supercell | r2scan+rvv10 | 330 eV | 47 | one point | +1 | −856.96562 | 0.389 0.502 3.850 4.107 |
| VASP | supercell | r2scan+rvv10 | 330 eV | 47 | one point | -1 | −852.91702 | 0.547 1.521 4.075 4.287 |
| VASP | supercell | r2scan+rvv10 | 330 eV | 47 | one point |  | −854.62670 | 0.449 1.123 4.217 4.304; 0.331 0.459 2.125 4.220 |
| VASP | supercell | hse06 | 330 eV | 47 | one point | +1 | −120.88977 | −0.004 0.113 4.106 4.416 |
| VASP | supercell | hse06 | 330 eV | 48 | one point |  | −123.36460 | −0.061 0.087 4.484 4.573 |
| VASP | supercell | hse06 | 330 eV | 47 | one point |  | −118.37969 | 0.058 0.904 4.498 4.583; −0.064 0.067 2.359 4.503 |
| VASP | supercell | hse06 | 330 eV | 47 | one point | -1 | −116.61076 | 0.162 1.314 4.366 4.558 |
